# A search for the first reaction for F1-1: V3Sn5ClO12

Its self-consistent runs, the preliminary ones and those for corrections included. Energies and band edges depend on the program, functional, cutoff and k-points
| Program | Functional | Cutoff (eV) | Cell | Å³/atom | k-points | Energy (eV) | Pressure (GPa) | Largest force (eV/Å) |
| --- | --- | --- | --- | --- | --- | --- | --- | --- |
| VASP | r2scan+rvv10 (spin) | 500 | Sn4Cl8 | 27.847 | 8 | −157.57298 |  | 0.0579 |
| VASP | r2scan+rvv10 | 600 | Sn4Cl8 | 26.210 | 6 | −157.63225 | 0.088 | 0.0108 |
| VASP | r2scan+rvv10 | 600 | Sn4Cl8 | 26.210 | 20 | −157.66749 | 0.078 | 0.0360 |
| VASP | r2scan+rvv10 (spin) | 500 | Sn2O4 | 12.091 | 15 | −83.33456 |  | 0.0493 |
| VASP | r2scan+rvv10 | 600 | Sn2O4 | 12.022 | 12 | −83.33614 | −0.017 | 0.0026 |
| VASP | r2scan+rvv10 | 600 | Sn2O4 | 12.022 | 42 | −83.34061 | 0.068 | 0.0047 |
| VASP | r2scan+rvv10 (spin) | 500 | V6O10 | 10.182 | 12 | −196.06986 |  | 0.2201 |
| VASP | r2scan+rvv10 (spin) | 600 | V6O10 | 10.033 | 21 | −196.24395 | 0.038 | 0.0096 |
| VASP | r2scan+rvv10 | 500 | V6O10 | 10.033 | 31 | −192.45354 |  | 0.8273 |
| VASP | r2scan+rvv10 (spin) | 500 | V6O10 | 10.033 | 31 | −196.14934 |  | 0.0194 |
| VASP | r2scan+rvv10 (spin) | 500 | V6O10 | 10.033 | 31 | −195.53276 |  | 0.4488 |
| VASP | r2scan+rvv10 (spin) | 500 | V6O10 | 10.033 | 31 | −195.33160 |  | 0.2623 |
| VASP | r2scan+rvv10 (spin) | 500 | V6O10 | 10.033 | 31 | −195.69936 |  | 0.7804 |
| VASP | r2scan+rvv10 (spin) | 500 | V12O20 | 10.033 | 31 | −391.61152 |  | 0.6933 |
| VASP | r2scan+rvv10 (spin) | 500 | V6O10 | 10.033 | 39 | −196.15126 |  | 0.0219 |
| VASP | r2scan+rvv10 (spin) | 500 | V12O20 | 10.033 | 18 | −391.33540 |  | 0.1558 |
| VASP | r2scan+rvv10 (spin) | 600 | V12O20 | 10.061 | 10 | −392.02494 | −0.029 | 0.0279 |
| VASP | r2scan+rvv10 (spin) | 600 | V12O20 | 10.061 | 82 | −392.02478 | −0.009 | 0.0290 |
| VASP | r2scan+rvv10 (spin) | 600 | V6O10 | 10.033 | 93 | −196.24256 | 0.086 | 0.0223 |
| VASP | r2scan+rvv10 (spin) | 500 | Sn12O24 | 12.013 | 6 | −499.65001 |  | 0.0407 |
| VASP | r2scan+rvv10 | 600 | Sn12O24 | 11.934 | 6 | −499.66321 | 0.078 | 0.0116 |
| VASP | r2scan+rvv10 | 600 | Sn12O24 | 11.934 | 18 | −499.67825 | 0.030 | 0.0098 |
| VASP | r2scan+rvv10 (spin) | 500 | V4O6 | 10.055 | 17 | −124.83839 |  | 0.1043 |
| VASP | r2scan+rvv10 (spin) | 600 | V4O6 | 9.929 | 23 | −124.89389 | 0.062 | 0.0099 |
| VASP | r2scan+rvv10 | 500 | V4O6 | 9.929 | 40 | −122.35836 |  | 0.6744 |
| VASP | r2scan+rvv10 (spin) | 500 | V4O6 | 9.929 | 40 | −124.84104 |  | 0.0138 |
| VASP | r2scan+rvv10 (spin) | 500 | V4O6 | 9.929 | 40 | −124.65085 |  | 0.2941 |
| VASP | r2scan+rvv10 (spin) | 500 | V4O6 | 9.929 | 40 | −124.71621 |  | 0.3290 |
| VASP | r2scan+rvv10 (spin) | 500 | V4O6 | 9.929 | 40 | −124.72509 |  | 0.3484 |
| VASP | r2scan+rvv10 (spin) | 500 | V8O12 | 9.929 | 26 | −249.75423 |  | 0.2967 |
| VASP | r2scan+rvv10 (spin) | 500 | V4O6 | 9.929 | 44 | −124.84131 |  | 0.0165 |
| VASP | r2scan+rvv10 (spin) | 500 | V8O12 | 9.929 | 26 | −249.70000 |  | 0.3802 |
| VASP | r2scan+rvv10 (spin) | 500 | V8O12 | 9.929 | 26 | −249.47621 |  | 0.4850 |
| VASP | r2scan+rvv10 (spin) | 600 | V8O12 | 9.792 | 14 | −249.95290 | 0.009 | 0.0131 |
| VASP | r2scan+rvv10 (spin) | 600 | V8O12 | 9.826 | 14 | −249.88004 | 0.149 | 0.0253 |
| VASP | r2scan+rvv10 (spin) | 600 | V8O12 | 9.792 | 73 | −249.95339 | −0.009 | 0.0189 |
| VASP | r2scan+rvv10 (spin) | 600 | V8O12 | 9.826 | 73 | −249.87248 | 0.065 | 0.0398 |
